# More states and competing phases in DFT: NaTi3Al3Br4Cl18

DFT here is VASP in r²SCAN+rVV10.

S396, as DFT relaxed it:
P1; a 5.952, b 14.831, c 20.482, α 110.6, β 96.7, γ 93.0
Na 0.592 0.210 0.627
Na 0.596 0.718 0.646
Ti 0.988 0.937 0.328
Ti 0.350 0.704 0.848
Ti 0.355 0.082 0.109
Ti 0.945 0.445 0.319
Ti 0.342 0.196 0.849
Ti 0.372 0.583 0.102
Al 0.734 0.985 0.626
Al 0.011 0.272 0.505
Al 0.904 0.513 0.969
Al 0.755 0.491 0.625
Al 0.509 0.754 0.488
Al 0.886 0.011 0.977
Br 0.160 0.129 0.206
Br 0.205 0.892 0.236
Br 0.220 0.001 0.436
Br 0.169 0.628 0.197
Br 0.124 0.386 0.218
Br 0.441 0.289 0.784
Br 0.535 0.264 0.964
Br 0.622 0.723 0.131
Cl 0.766 0.042 0.314
Cl 0.781 0.810 0.323
Cl 0.586 0.482 0.128
Cl 0.833 0.901 0.689
Cl 0.994 0.705 0.860
Cl 0.545 0.520 0.973
Cl 0.075 0.436 0.031
Cl 0.080 0.152 0.036
Cl 0.332 0.728 0.388
Cl 0.401 0.028 0.621
Cl 0.427 0.557 0.796
Cl 0.964 0.457 0.865
Cl 0.226 0.295 0.601
Cl 0.438 0.793 0.787
Cl 0.541 0.763 0.953
Cl 0.589 0.212 0.134
Cl 0.944 0.118 0.660
Cl 0.755 0.892 0.514
Cl 0.722 0.174 0.495
Cl 0.756 0.563 0.312
Cl 0.708 0.332 0.324
Cl 0.573 0.981 0.135
Cl 0.789 0.402 0.686
Cl 0.981 0.197 0.855
Cl 0.526 0.017 0.980
Cl 0.059 0.935 0.039
Cl 0.101 0.653 0.028
Cl 0.182 0.250 0.418
Cl 0.422 0.526 0.601
Cl 0.203 0.496 0.411
Cl 0.423 0.049 0.802
Cl 0.948 0.956 0.873
Cl 0.293 0.783 0.568
Cl 0.963 0.626 0.674
Cl 0.859 0.415 0.519
Cl 0.733 0.655 0.503
Na has 6 Br/Cl at 2.67–3.26 Å; Ti has 4 or 5 Br/Cl at 2.16–2.60 Å; Al has 4 Cl at 2.08–2.31 Å.

The relaxation of S396 on the coarser k-mesh, printed by the script:
step   energy/eV  volume/Å³  force/(eV/Å)  pressure/GPa  cycles
   1  -549.18857   1669.668        0.1863         0.461      10
   2  -549.17482   1703.284        0.1811         0.286      14
   3  -549.21702    1671.86        0.0101         0.066      11

VASP's OSZICAR for S396, on the final 4×2×2 k-mesh:
       N       E                     dE             d eps       ncg     rms          rms(c)
DAV:   1    -0.549492965700E+03   -0.54949E+03   -0.10154E+01  9864   0.129E+01    0.647E+00
DAV:   2    -0.549405262476E+03    0.87703E-01   -0.93611E-01 11872   0.103E+01    0.494E+00
DAV:   3    -0.549260848640E+03    0.14441E+00   -0.22651E-01 11187   0.682E+00    0.338E+00
DAV:   4    -0.549248900641E+03    0.11948E-01   -0.98689E-02 11992   0.232E+00    0.548E-01
DAV:   5    -0.549248839383E+03    0.61257E-04   -0.29454E-02 11712   0.144E+00    0.498E-01
DAV:   6    -0.549244852647E+03    0.39867E-02   -0.44978E-03 11496   0.689E-01    0.282E-01
DAV:   7    -0.549244931643E+03   -0.78995E-04   -0.19375E-03 12128   0.157E-01    0.157E-01
DAV:   8    -0.549244951337E+03   -0.19695E-04   -0.16826E-04  8968   0.126E-01    0.797E-02
DAV:   9    -0.549244907800E+03    0.43538E-04   -0.48276E-05  6248   0.105E-01    0.423E-02
DAV:  10    -0.549244911057E+03   -0.32573E-05   -0.98223E-05  6912   0.480E-02
   1 F= -.54924491E+03 E0= -.54924491E+03  d E =-.219407E-18

S523, as DFT relaxed it:
P1; a 5.993, b 14.604, c 20.646, α 110.2, β 96.4, γ 92.9
Na 0.092 0.930 0.643
Na 0.089 0.428 0.643
Ti 0.331 0.886 0.335
Ti 0.523 0.640 0.847
Ti 0.752 0.512 0.105
Ti 0.330 0.379 0.333
Ti 0.520 0.146 0.849
Ti 0.734 0.010 0.102
Al 0.914 0.144 0.628
Al 0.990 0.735 0.487
Al 0.080 0.955 0.971
Al 0.918 0.642 0.625
Al 0.984 0.232 0.486
Al 0.099 0.455 0.974
Br 0.535 0.149 0.135
Br 0.041 0.557 0.198
Br 0.016 0.837 0.250
Br 0.394 0.751 0.798
Br 0.549 0.503 0.317
Br 0.025 0.054 0.194
Br 0.022 0.329 0.245
Br 0.512 0.895 0.129
Cl 0.531 0.763 0.322
Cl 0.531 0.003 0.319
Cl 0.873 0.292 0.687
Cl 0.887 0.650 0.857
Cl 0.441 0.952 0.976
Cl 0.960 0.092 0.033
Cl 0.955 0.369 0.029
Cl 0.032 0.158 0.383
Cl 0.244 0.098 0.625
Cl 0.240 0.942 0.440
Cl 0.934 0.911 0.867
Cl 0.292 0.779 0.559
Cl 0.376 0.490 0.782
Cl 0.429 0.680 0.952
Cl 0.543 0.404 0.128
Cl 0.741 0.047 0.668
Cl 0.781 0.118 0.517
Cl 0.791 0.855 0.509
Cl 0.528 0.257 0.324
Cl 0.563 0.641 0.135
Cl 0.884 0.790 0.685
Cl 0.884 0.153 0.858
Cl 0.460 0.453 0.979
Cl 0.980 0.594 0.036
Cl 0.934 0.867 0.025
Cl 0.045 0.665 0.384
Cl 0.243 0.591 0.618
Cl 0.225 0.438 0.436
Cl 0.401 0.251 0.804
Cl 0.949 0.410 0.870
Cl 0.288 0.277 0.558
Cl 0.369 0.998 0.785
Cl 0.429 0.186 0.954
Cl 0.744 0.547 0.666
Cl 0.782 0.620 0.515
Cl 0.786 0.352 0.509
Na has 6 Cl at 2.72–3.00 Å; Ti has 4 or 5 Br/Cl at 2.16–2.61 Å; Al has 4 Cl at 2.09–2.31 Å.

The relaxation of S523 on the coarser k-mesh, printed by the script:
step   energy/eV  volume/Å³  force/(eV/Å)  pressure/GPa  cycles
   1  -549.12315   1670.219        0.1736         0.458      12
   2  -549.10987   1703.845        0.1828         0.248      16
   3   -549.1527   1677.307        0.0113         0.036      12

VASP's OSZICAR for S523, on the final 4×2×2 k-mesh:
       N       E                     dE             d eps       ncg     rms          rms(c)
DAV:   1    -0.549490651728E+03   -0.54949E+03   -0.10181E+01 10112   0.136E+01    0.666E+00
DAV:   2    -0.549421275554E+03    0.69376E-01   -0.11340E+00 11648   0.117E+01    0.523E+00
DAV:   3    -0.549192639673E+03    0.22864E+00   -0.26784E-01 10976   0.763E+00    0.341E+00
DAV:   4    -0.549188312321E+03    0.43274E-02   -0.11043E-01 12064   0.241E+00    0.701E-01
DAV:   5    -0.549186094009E+03    0.22183E-02   -0.44459E-02 11824   0.186E+00    0.557E-01
DAV:   6    -0.549180679503E+03    0.54145E-02   -0.73168E-03 11304   0.852E-01    0.299E-01
DAV:   7    -0.549180729650E+03   -0.50147E-04   -0.21772E-03 12216   0.187E-01    0.204E-01
DAV:   8    -0.549180819370E+03   -0.89721E-04   -0.35793E-04 10752   0.193E-01    0.116E-01
DAV:   9    -0.549180645236E+03    0.17413E-03   -0.89266E-05  6712   0.147E-01    0.525E-02
DAV:  10    -0.549180638520E+03    0.67157E-05   -0.68435E-05  6880   0.514E-02
   1 F= -.54918064E+03 E0= -.54918064E+03  d E =-.542267E-26

S806, as DFT relaxed it:
P1; a 6.084, b 14.452, c 20.161, α 72.6, β 81.6, γ 84.4
Na 0.031 0.185 0.358
Na 0.024 0.684 0.358
Ti 0.343 0.945 0.661
Ti 0.542 0.215 0.164
Ti 0.763 0.610 0.893
Ti 0.340 0.444 0.661
Ti 0.532 0.716 0.163
Ti 0.785 0.109 0.895
Al 0.851 0.958 0.373
Al 0.988 0.239 0.515
Al 0.140 0.035 0.027
Al 0.847 0.457 0.374
Al 0.987 0.740 0.514
Al 0.130 0.531 0.026
Br 0.051 0.652 0.802
Br 0.029 0.920 0.744
Br 0.538 0.754 0.872
Br 0.074 0.149 0.805
Br 0.910 0.722 0.162
Br 0.012 0.444 0.957
Br 0.027 0.419 0.744
Br 0.558 0.252 0.871
Cl 0.533 0.053 0.678
Cl 0.545 0.809 0.678
Cl 0.608 0.011 0.859
Cl 0.782 0.861 0.318
Cl 0.898 0.223 0.163
Cl 0.496 0.045 0.018
Cl 0.024 0.957 0.962
Cl 0.959 0.670 0.977
Cl 0.063 0.718 0.616
Cl 0.183 0.000 0.355
Cl 0.257 0.988 0.555
Cl 0.463 0.066 0.190
Cl 0.014 0.979 0.132
Cl 0.267 0.257 0.436
Cl 0.352 0.287 0.238
Cl 0.455 0.287 0.059
Cl 0.654 0.091 0.351
Cl 0.780 0.885 0.488
Cl 0.781 0.141 0.498
Cl 0.530 0.554 0.677
Cl 0.543 0.309 0.678
Cl 0.582 0.516 0.855
Cl 0.781 0.360 0.319
Cl 0.484 0.545 0.017
Cl 0.972 0.174 0.978
Cl 0.061 0.217 0.617
Cl 0.179 0.500 0.355
Cl 0.252 0.487 0.555
Cl 0.454 0.566 0.189
Cl 0.006 0.475 0.131
Cl 0.265 0.757 0.435
Cl 0.353 0.788 0.238
Cl 0.450 0.789 0.057
Cl 0.648 0.589 0.352
Cl 0.780 0.384 0.489
Cl 0.778 0.642 0.498
Na has 6 Cl at 2.75–3.01 Å; Ti has 4 or 5 Br/Cl at 2.15–2.78 Å; Al has 4 Br/Cl at 2.09–2.34 Å.

The relaxation of S806 on the coarser k-mesh, printed by the script:
step   energy/eV  volume/Å³  force/(eV/Å)  pressure/GPa  cycles
   1  -549.08682   1667.619        0.1534         0.462      10
   2  -549.07517   1701.193        0.1524         0.288      15
   3  -549.11548   1670.666        0.0086          0.08      12

VASP's OSZICAR for S806, on the final 4×2×2 k-mesh:
       N       E                     dE             d eps       ncg     rms          rms(c)
DAV:   1    -0.549145766448E+03   -0.54915E+03   -0.66851E-05  7256   0.430E-02    0.260E-02
DAV:   2    -0.549145765844E+03    0.60426E-06   -0.92849E-06  5112   0.326E-02    0.246E-02
DAV:   3    -0.549145765179E+03    0.66510E-06   -0.76538E-06  4536   0.178E-02    0.219E-02
DAV:   4    -0.549145760052E+03    0.51269E-05   -0.44600E-06  4464   0.219E-02    0.865E-03
DAV:   5    -0.549145757040E+03    0.30119E-05   -0.31555E-06  4368   0.128E-02
   1 F= -.54914576E+03 E0= -.54914576E+03  d E =-.980304E-33

S1550, as DFT relaxed it:
P1; a 6.063, b 14.493, c 20.179, α 106.3, β 98.3, γ 95.3
Na 0.598 0.185 0.638
Na 0.598 0.685 0.638
Ti 0.000 0.943 0.336
Ti 0.289 0.220 0.843
Ti 0.347 0.617 0.109
Ti 0.999 0.443 0.336
Ti 0.290 0.720 0.842
Ti 0.344 0.117 0.109
Al 0.760 0.959 0.624
Al 0.496 0.240 0.482
Al 0.847 0.035 0.977
Al 0.759 0.459 0.624
Al 0.496 0.740 0.482
Al 0.849 0.535 0.977
Br 0.032 0.950 0.046
Br 0.225 0.921 0.250
Br 0.395 0.302 0.765
Br 0.585 0.762 0.129
Br 0.035 0.450 0.046
Br 0.224 0.421 0.250
Br 0.396 0.802 0.765
Br 0.583 0.262 0.129
Cl 0.789 0.052 0.323
Cl 0.785 0.808 0.319
Cl 0.569 0.026 0.148
Cl 0.878 0.863 0.679
Cl 0.157 0.657 0.194
Cl 0.933 0.222 0.845
Cl 0.499 0.049 0.985
Cl 0.064 0.675 0.026
Cl 0.327 0.715 0.379
Cl 0.441 0.001 0.640
Cl 0.197 0.986 0.442
Cl 0.359 0.073 0.811
Cl 0.874 0.978 0.872
Cl 0.288 0.258 0.560
Cl 0.482 0.293 0.947
Cl 0.978 0.093 0.650
Cl 0.728 0.885 0.509
Cl 0.722 0.143 0.501
Cl 0.789 0.552 0.323
Cl 0.785 0.308 0.319
Cl 0.571 0.526 0.148
Cl 0.877 0.363 0.679
Cl 0.154 0.157 0.194
Cl 0.934 0.722 0.845
Cl 0.501 0.550 0.985
Cl 0.061 0.175 0.026
Cl 0.327 0.215 0.379
Cl 0.440 0.501 0.639
Cl 0.197 0.486 0.441
Cl 0.360 0.572 0.811
Cl 0.876 0.478 0.871
Cl 0.287 0.758 0.560
Cl 0.483 0.793 0.947
Cl 0.978 0.593 0.650
Cl 0.728 0.385 0.509
Cl 0.722 0.643 0.501
Na has 6 Br/Cl at 2.75–3.13 Å; Ti has 4 or 5 Br/Cl at 2.15–2.79 Å; Al has 4 Br/Cl at 2.09–2.34 Å.

The relaxation of S1550 on the coarser k-mesh, printed by the script:
step   energy/eV  volume/Å³  force/(eV/Å)  pressure/GPa  cycles
   1  -549.05078   1664.489        0.1683         0.468      10
   2  -549.03903   1698.001        0.1612          0.29      19
   3  -549.07957   1667.311        0.0104         0.076      11

VASP's OSZICAR for S1550, on the final 4×2×2 k-mesh:
       N       E                     dE             d eps       ncg     rms          rms(c)
DAV:   1    -0.549387717542E+03   -0.54939E+03   -0.10219E+01  9608   0.129E+01    0.660E+00
DAV:   2    -0.549281508916E+03    0.10621E+00   -0.10063E+00 11696   0.109E+01    0.502E+00
DAV:   3    -0.549124118511E+03    0.15739E+00   -0.24074E-01 11288   0.684E+00    0.338E+00
DAV:   4    -0.549118711311E+03    0.54072E-02   -0.12918E-01 11848   0.238E+00    0.739E-01
DAV:   5    -0.549114287262E+03    0.44240E-02   -0.34087E-02 11800   0.182E+00    0.567E-01
DAV:   6    -0.549108731533E+03    0.55557E-02   -0.69348E-03 11640   0.834E-01    0.319E-01
DAV:   7    -0.549109151022E+03   -0.41949E-03   -0.42699E-03 11872   0.194E-01    0.148E-01
DAV:   8    -0.549109001232E+03    0.14979E-03   -0.55214E-04 10832   0.918E-02    0.894E-02
DAV:   9    -0.549109018432E+03   -0.17200E-04   -0.21173E-04  9056   0.425E-02    0.438E-02
DAV:  10    -0.549109014981E+03    0.34513E-05   -0.51244E-06  4560   0.268E-02
   1 F= -.54910901E+03 E0= -.54910901E+03  d E =-.706105E-54

S3018, as DFT relaxed it:
P1; a 12.098, b 12.231, c 12.607, α 90.0, β 90.0, γ 116.7
Na 0.906 0.982 0.286
Na 0.095 0.017 0.786
Ti 0.073 0.491 0.006
Ti 0.524 0.345 0.190
Ti 0.555 0.974 0.141
Ti 0.928 0.510 0.506
Ti 0.477 0.655 0.690
Ti 0.446 0.026 0.641
Al 0.310 0.194 0.993
Al 0.824 0.047 0.990
Al 0.950 0.695 0.990
Al 0.691 0.806 0.493
Al 0.177 0.953 0.490
Al 0.051 0.305 0.490
Br 0.441 0.792 0.233
Br 0.281 0.537 0.019
Br 0.571 0.542 0.131
Br 0.561 0.208 0.733
Br 0.720 0.463 0.519
Br 0.429 0.458 0.630
Br 0.553 0.913 0.717
Br 0.448 0.088 0.217
Cl 0.711 0.367 0.218
Cl 0.452 0.928 0.989
Cl 0.017 0.359 0.878
Cl 0.290 0.634 0.718
Cl 0.550 0.072 0.489
Cl 0.984 0.642 0.378
Cl 0.867 0.034 0.828
Cl 0.920 0.775 0.852
Cl 0.258 0.261 0.857
Cl 0.134 0.966 0.328
Cl 0.081 0.225 0.352
Cl 0.743 0.739 0.357
Cl 0.139 0.707 0.988
Cl 0.293 0.268 0.145
Cl 0.688 0.874 0.055
Cl 0.862 0.293 0.488
Cl 0.708 0.732 0.645
Cl 0.314 0.127 0.556
Cl 0.282 0.935 0.754
Cl 0.995 0.593 0.660
Cl 0.539 0.651 0.853
Cl 0.720 0.066 0.254
Cl 0.007 0.408 0.160
Cl 0.462 0.349 0.353
Cl 0.488 0.729 0.498
Cl 0.274 0.843 0.508
Cl 0.140 0.503 0.475
Cl 0.513 0.271 0.998
Cl 0.727 0.157 0.008
Cl 0.861 0.497 0.974
Cl 0.985 0.106 0.087
Cl 0.917 0.756 0.136
Cl 0.205 0.002 0.998
Cl 0.016 0.894 0.586
Cl 0.084 0.244 0.636
Cl 0.796 0.998 0.498
Na has 7 Cl at 2.87–3.41 Å; Ti has 4 or 5 Br/Cl at 2.17–2.58 Å; Al has 4 Cl at 2.09–2.23 Å.

The relaxation of S3018 on the coarser k-mesh, printed by the script:
step   energy/eV  volume/Å³  force/(eV/Å)  pressure/GPa  cycles
   1  -548.27759   1656.085        0.1993         0.513      13
   2  -548.26679   1689.423        0.1986          0.29      16
   3  -548.30881   1666.676        0.0133         0.024      11

VASP's OSZICAR for S3018, on the final 2×2×2 k-mesh:
       N       E                     dE             d eps       ncg     rms          rms(c)
DAV:   1    -0.549028895219E+03   -0.54903E+03   -0.10540E+01  7075   0.167E+01    0.762E+00
DAV:   2    -0.548780570321E+03    0.24832E+00   -0.19165E+00  7904   0.144E+01    0.631E+00
DAV:   3    -0.548332599201E+03    0.44797E+00   -0.41135E-01  7456   0.988E+00    0.349E+00
DAV:   4    -0.548326900690E+03    0.56985E-02   -0.16751E-01  7920   0.290E+00    0.852E-01
DAV:   5    -0.548323467286E+03    0.34334E-02   -0.63468E-02  8046   0.183E+00    0.645E-01
DAV:   6    -0.548317967161E+03    0.55001E-02   -0.96711E-03  7800   0.861E-01    0.373E-01
DAV:   7    -0.548317777980E+03    0.18918E-03   -0.34156E-03  8008   0.183E-01    0.190E-01
DAV:   8    -0.548317714215E+03    0.63765E-04   -0.48069E-04  7560   0.141E-01    0.810E-02
DAV:   9    -0.548317664511E+03    0.49703E-04   -0.61771E-05  4272   0.899E-02    0.376E-02
DAV:  10    -0.548317647846E+03    0.16666E-04   -0.18631E-04  5440   0.735E-02    0.215E-02
DAV:  11    -0.548317631426E+03    0.16420E-04   -0.99579E-05  3824   0.445E-02
   1 F= -.54831763E+03 E0= -.54831763E+03  d E =-.489604E-12

S2864, as DFT relaxed it:
P21; a 11.811, b 11.862, c 12.864, α 90.0, β 100.4, γ 90.0
Na 2a 0.367 0.344 0.628
Ti 2a 0.844 0.029 0.084
Ti 2a 0.846 0.142 0.677
Ti 2a 0.699 0.638 0.821
Al 2a 0.565 0.422 0.933
Al 2a 0.958 0.891 0.600
Al 2a 0.504 0.117 0.499
Br 2a 0.394 0.072 0.621
Br 2a 0.305 0.652 0.229
Br 2a 0.149 0.122 0.275
Br 2a 0.008 0.443 0.981
Cl 2a 0.145 0.295 0.522
Cl 2a 0.552 0.807 0.158
Cl 2a 0.484 0.795 0.510
Cl 2a 0.005 0.682 0.203
Cl 2a 0.206 0.186 0.024
Cl 2a 0.607 0.390 0.095
Cl 2a 0.118 0.823 0.664
Cl 2a 0.176 0.801 0.409
Cl 2a 0.381 0.297 0.235
Cl 2a 0.142 0.710 0.932
Cl 2a 0.516 0.598 0.895
Cl 2a 0.964 0.066 0.544
Cl 2a 0.841 0.981 0.248
Cl 2a 0.314 0.471 0.016
Cl 2a 0.678 0.047 0.518
Cl 2a 0.564 0.535 0.652
Cl 2a 0.279 0.929 0.137
Cl 2a 0.138 0.433 0.275
Na has 6 Br/Cl at 2.77–3.25 Å; Ti has 4 or 5 Br/Cl at 2.17–2.57 Å; Al has 4 Br/Cl at 2.08–2.27 Å.

The relaxation of S2864 on the coarser k-mesh, printed by the script:
step   energy/eV  volume/Å³  force/(eV/Å)  pressure/GPa  cycles
   1  -548.29799   1772.879        0.1788         0.479      10
   2  -548.29092   1808.567        0.1716         0.346      15
   3  -548.33275   1772.383        0.0151         0.089      14

VASP's OSZICAR for S2864, on the final 2×2×2 k-mesh:
       N       E                     dE             d eps       ncg     rms          rms(c)
DAV:   1    -0.548649978909E+03   -0.54865E+03   -0.10410E+01  6504   0.139E+01    0.673E+00
DAV:   2    -0.548568177856E+03    0.81801E-01   -0.96218E-01  8040   0.105E+01    0.498E+00
DAV:   3    -0.548395026433E+03    0.17315E+00   -0.24178E-01  7788   0.674E+00    0.326E+00
DAV:   4    -0.548385629362E+03    0.93971E-02   -0.12629E-01  7734   0.218E+00    0.539E-01
DAV:   5    -0.548385472967E+03    0.15640E-03   -0.26823E-02  7680   0.109E+00    0.459E-01
DAV:   6    -0.548383131933E+03    0.23410E-02   -0.41109E-03  7740   0.504E-01    0.306E-01
DAV:   7    -0.548383257796E+03   -0.12586E-03   -0.18459E-03  7944   0.152E-01    0.141E-01
DAV:   8    -0.548383260754E+03   -0.29584E-05   -0.16645E-04  6300   0.702E-02
   1 F= -.54838326E+03 E0= -.54838326E+03  d E =-.127450E-11

S387, as DFT relaxed it:
P1; a 6.481, b 14.776, c 18.788, α 100.9, β 93.7, γ 98.1
Na 0.740 0.015 0.819
Na 0.739 0.012 0.319
Ti 0.901 0.510 0.523
Ti 0.451 0.640 0.796
Ti 0.467 0.267 0.763
Ti 0.897 0.505 0.013
Ti 0.459 0.633 0.303
Ti 0.472 0.268 0.268
Al 0.672 0.123 0.990
Al 0.855 0.895 0.511
Al 0.178 0.893 0.687
Al 0.679 0.124 0.491
Al 0.853 0.896 0.010
Al 0.179 0.894 0.186
Br 0.544 0.512 0.989
Br 0.162 0.262 0.690
Br 0.547 0.514 0.501
Br 0.468 0.631 0.180
Br 0.956 0.477 0.129
Br 0.334 0.765 0.359
Br 0.168 0.263 0.194
Br 0.099 0.646 0.005
Cl 0.905 0.896 0.900
Cl 0.981 0.392 0.933
Cl 0.977 0.774 0.698
Cl 0.244 0.516 0.811
Cl 0.503 0.892 0.709
Cl 0.776 0.031 0.568
Cl 0.622 0.144 0.731
Cl 0.085 0.020 0.739
Cl 0.687 0.390 0.758
Cl 0.433 0.032 0.916
Cl 0.398 0.272 0.875
Cl 0.451 0.641 0.681
Cl 0.963 0.486 0.632
Cl 0.600 0.239 0.561
Cl 0.343 0.764 0.854
Cl 0.770 0.637 0.838
Cl 0.090 0.640 0.513
Cl 0.648 0.786 0.535
Cl 0.939 0.153 0.934
Cl 0.175 0.902 0.566
Cl 0.903 0.895 0.402
Cl 0.981 0.395 0.445
Cl 0.978 0.775 0.195
Cl 0.248 0.510 0.318
Cl 0.505 0.892 0.207
Cl 0.768 0.031 0.068
Cl 0.625 0.145 0.234
Cl 0.088 0.021 0.241
Cl 0.695 0.390 0.264
Cl 0.435 0.034 0.419
Cl 0.402 0.273 0.379
Cl 0.584 0.236 0.059
Cl 0.776 0.633 0.349
Cl 0.644 0.787 0.031
Cl 0.943 0.151 0.432
Cl 0.174 0.907 0.066
Na has 6 Cl at 2.70–2.89 Å; Ti has 4 Br/Cl at 2.16–2.33 Å; Al has 4 Cl at 2.07–2.30 Å.

The relaxation of S387 on the coarser k-mesh, printed by the script:
step   energy/eV  volume/Å³  force/(eV/Å)  pressure/GPa  cycles
   1  -549.14503   1740.167        0.1553          0.41      12
   2  -549.13214   1775.202        0.1489         0.248      14
   3  -549.16841   1741.195        0.0109         0.079      12

VASP's OSZICAR for S387, on the final 4×2×2 k-mesh:
       N       E                     dE             d eps       ncg     rms          rms(c)
DAV:   1    -0.550097761561E+03   -0.55010E+03   -0.10297E+01 10364   0.182E+01    0.804E+00
DAV:   2    -0.549659922024E+03    0.43784E+00   -0.23808E+00 11824   0.164E+01    0.628E+00
DAV:   3    -0.549198680070E+03    0.46124E+00   -0.48540E-01 10912   0.108E+01    0.353E+00
DAV:   4    -0.549204517538E+03   -0.58375E-02   -0.17386E-01 11816   0.322E+00    0.106E+00
DAV:   5    -0.549192090025E+03    0.12428E-01   -0.72916E-02 11736   0.250E+00    0.640E-01
DAV:   6    -0.549185604883E+03    0.64851E-02   -0.10834E-02 11336   0.996E-01    0.324E-01
DAV:   7    -0.549185323748E+03    0.28113E-03   -0.46235E-03 11776   0.275E-01    0.114E-01
DAV:   8    -0.549185333897E+03   -0.10149E-04   -0.56405E-04 11432   0.199E-01    0.695E-02
DAV:   9    -0.549185253018E+03    0.80880E-04   -0.49277E-05  6472   0.109E-01    0.407E-02
DAV:  10    -0.549185232813E+03    0.20205E-04   -0.34142E-05  5736   0.487E-02    0.141E-02
DAV:  11    -0.549185229315E+03    0.34973E-05   -0.49242E-05  5536   0.467E-02
   1 F= -.54918523E+03 E0= -.54918523E+03  d E =-.348341E-27

Na2TiCl6, as DFT relaxed it:
P21/c; a 6.387, b 6.839, c 11.104, α 90.0, β 122.8, γ 90.0
Na 4e 0.201 0.595 0.241
Ti 2d 0.500 0.500 0.000
Cl 4e 0.612 0.030 0.738
Cl 4e 0.273 0.293 0.442
Cl 4e 0.856 0.320 0.056
Na has 7 Cl at 2.78–3.18 Å; Ti has 6 Cl at 2.34–2.35 Å.

The relaxation of Na2TiCl6 on the coarser k-mesh, printed by the script:
step   energy/eV  volume/Å³  force/(eV/Å)  pressure/GPa  cycles
   1  -147.89025    432.209        0.0343        -0.721      17
   2  -147.93407     423.62        0.0345        -0.458      11
   3  -147.97312    411.682        0.0184        -0.131      11
   4  -147.97631    406.751        0.0139         0.181      11
   5  -147.97709    407.531        0.0073         0.099      13

VASP's OSZICAR for Na2TiCl6, on the final 4×4×3 k-mesh:
       N       E                     dE             d eps       ncg     rms          rms(c)
DAV:   1    -0.155235755527E+03   -0.15524E+03   -0.13335E+01  6600   0.645E+01    0.121E+01
DAV:   2    -0.147982301129E+03    0.72535E+01   -0.11342E+01  6840   0.359E+01    0.507E+00
DAV:   3    -0.148024252385E+03   -0.41951E-01   -0.17289E+00  6864   0.155E+01    0.188E+00
DAV:   4    -0.147991820827E+03    0.32432E-01   -0.24975E-01  6920   0.574E+00    0.110E+00
DAV:   5    -0.147987570597E+03    0.42502E-02   -0.56656E-02  6888   0.363E+00    0.576E-01
DAV:   6    -0.147978635699E+03    0.89349E-02   -0.13308E-02  6768   0.120E+00    0.246E-01
DAV:   7    -0.147979144189E+03   -0.50849E-03   -0.12989E-03  5952   0.153E-01    0.250E-01
DAV:   8    -0.147980114179E+03   -0.96999E-03   -0.24227E-04  6680   0.181E-01    0.316E-01
DAV:   9    -0.147978377204E+03    0.17370E-02   -0.40510E-03  5752   0.301E-01    0.212E-01
DAV:  10    -0.147978276060E+03    0.10114E-03   -0.72006E-04  6488   0.166E-01    0.198E-01
DAV:  11    -0.147978149719E+03    0.12634E-03   -0.23674E-04  6224   0.178E-01    0.137E-01
DAV:  12    -0.147978130816E+03    0.18904E-04   -0.83106E-05  5320   0.515E-02    0.849E-02
DAV:  13    -0.147978132930E+03   -0.21142E-05   -0.13823E-04  5520   0.591E-02    0.157E-02
DAV:  14    -0.147978149533E+03   -0.16603E-04   -0.17340E-05  3384   0.215E-02    0.317E-02
DAV:  15    -0.147978148186E+03    0.13470E-05   -0.27112E-06  2688   0.274E-02
   1 F= -.14797815E+03 E0= -.14797815E+03  d E =-.306957E-53

NaAlBr4, as DFT relaxed it:
Pnma; a 13.668, b 7.409, c 7.330, α 90.0, β 90.0, γ 90.0
Na 4c 0.653 0.750 0.451
Al 4c 0.899 0.750 0.202
Br 4c 0.947 0.750 0.899
Br 8d 0.801 0.998 0.264
Br 4c 0.536 0.750 0.119
Na has 6 Br at 2.92–3.05 Å; Al has 4 Br at 2.29–2.32 Å.

The relaxation of NaAlBr4 on the coarser k-mesh, printed by the script:
step   energy/eV  volume/Å³  force/(eV/Å)  pressure/GPa  cycles
   1  -284.11153    794.044        0.0358        -0.613      10
   2   -284.1651    778.264        0.0376        -0.458       9
   3   -284.2136    759.005        0.0309        -0.242       9
   4  -284.22816    739.617        0.0185         0.035       9
   5  -284.22908    742.206         0.008         0.015       9

VASP's OSZICAR for NaAlBr4, on the final 3×3×2 k-mesh:
       N       E                     dE             d eps       ncg     rms          rms(c)
DAV:   1    -0.284282122028E+03   -0.28428E+03   -0.35402E+00  1760   0.756E+00    0.268E+00
DAV:   2    -0.284268514963E+03    0.13607E-01   -0.20776E-01  2448   0.207E+00    0.214E+00
DAV:   3    -0.284270797375E+03   -0.22824E-02   -0.10153E-01  1996   0.114E+00    0.298E-01
DAV:   4    -0.284265115373E+03    0.56820E-02   -0.19964E-02  1928   0.483E-01    0.398E-01
DAV:   5    -0.284265150083E+03   -0.34710E-04   -0.20002E-03  2164   0.128E-01    0.175E-01
DAV:   6    -0.284265229905E+03   -0.79822E-04   -0.25333E-04  1976   0.691E-02    0.134E-01
DAV:   7    -0.284265234674E+03   -0.47690E-05   -0.19659E-05  1720   0.148E-02
   1 F= -.28426523E+03 E0= -.28426523E+03  d E =-.211366E-28

AlBr3, as DFT relaxed it:
C2/m; a 6.329, b 10.957, c 6.544, α 90.0, β 108.2, γ 90.0
Al 4g 0.500 0.333 0.000
Br 4i 0.219 0.000 0.233
Br 8j 0.249 0.177 0.770
Al has 6 Br at 2.50 Å.

The relaxation of AlBr3 on the coarser k-mesh, printed by the script:
step   energy/eV  volume/Å³  force/(eV/Å)  pressure/GPa  cycles
   1  -101.70436    227.678        0.0432        -0.844      10
   2  -101.72201    223.145        0.0426          -0.6      10
   3  -101.73638    215.375        0.0068        -0.054      10
   4  -101.73674    215.507        0.0036         0.015       8

VASP's OSZICAR for AlBr3, on the final 5×5×4 k-mesh:
       N       E                     dE             d eps       ncg     rms          rms(c)
DAV:   1    -0.101777725226E+03   -0.10178E+03   -0.12342E+00  2664   0.642E+00    0.168E+00
DAV:   2    -0.101739800990E+03    0.37924E-01   -0.97588E-02  3104   0.142E+00    0.131E+00
DAV:   3    -0.101738128458E+03    0.16725E-02   -0.44078E-02  3192   0.846E-01    0.865E-01
DAV:   4    -0.101738535980E+03   -0.40752E-03   -0.56082E-03  3128   0.370E-01    0.758E-02
DAV:   5    -0.101738261678E+03    0.27430E-03   -0.70616E-04  3104   0.144E-01    0.230E-02
DAV:   6    -0.101738295085E+03   -0.33407E-04   -0.11045E-04  3512   0.452E-02    0.666E-02
DAV:   7    -0.101738280044E+03    0.15041E-04   -0.77431E-06  2968   0.118E-02    0.314E-02
DAV:   8    -0.101738278187E+03    0.18571E-05   -0.67576E-07  2056   0.404E-03
   1 F= -.10173828E+03 E0= -.10173828E+03  d E =-.663184E-19

NaCl, as DFT relaxed it:
Fm-3m; a 5.551, b 5.551, c 5.551, α 90.0, β 90.0, γ 90.0
Na 4a 0.000 0.000 0.000
Cl 4b 0.500 0.000 0.000
Na has 6 Cl at 2.78 Å.

The relaxation of NaCl on the coarser k-mesh, printed by the script:
step  energy/eV  volume/Å³  force/(eV/Å)  pressure/GPa  cycles
   1  -13.31057     43.886             0        -0.636       9
   2  -13.31304     43.014             0        -0.067       7
   3  -13.31313     42.765             0         0.135       9

VASP's OSZICAR for NaCl, on the final 7×7×7 k-mesh:
       N       E                     dE             d eps       ncg     rms          rms(c)
DAV:   1    -0.133153168446E+02   -0.13315E+02   -0.28931E-01  1568   0.258E+00    0.752E-01
DAV:   2    -0.133140071106E+02    0.13097E-02   -0.84563E-03  1680   0.589E-01    0.474E-01
DAV:   3    -0.133135441316E+02    0.46298E-03   -0.21582E-03  1504   0.368E-01    0.496E-02
DAV:   4    -0.133134038059E+02    0.14033E-03   -0.20806E-04  1696   0.106E-01    0.266E-02
DAV:   5    -0.133133472481E+02    0.56558E-04   -0.60119E-06  1728   0.148E-02    0.405E-03
DAV:   6    -0.133133203488E+02    0.26899E-04   -0.13087E-06  1632   0.502E-03    0.217E-03
DAV:   7    -0.133133201262E+02    0.22255E-06   -0.43101E-08  1472   0.139E-03
   1 F= -.13313320E+02 E0= -.13313320E+02  d E =-.129576E-47

TiBrCl3, as DFT relaxed it:
Pmn21; a 7.564, b 6.547, c 6.130, α 90.0, β 90.0, γ 90.0
Ti 2a 0.000 0.321 0.225
Br 2a 0.000 0.656 0.105
Cl 2a 0.500 0.684 0.080
Cl 4b 0.764 0.168 0.105
Ti has 4 Br/Cl at 2.17–2.32 Å.

The relaxation of TiBrCl3 on the coarser k-mesh, printed by the script:
step   energy/eV  volume/Å³  force/(eV/Å)  pressure/GPa  cycles
   1  -107.64199    338.359          0.06        -0.549       9
   2  -107.66381    331.636        0.0557        -0.471      11
   3    -107.707    314.736        0.0464        -0.188      12
   4  -107.71855    300.811        0.0344         0.198      12
   5  -107.71914    303.567        0.0083          0.07      20

VASP's OSZICAR for TiBrCl3, on the final 4×4×3 k-mesh:
       N       E                     dE             d eps       ncg     rms          rms(c)
DAV:   1    -0.108247683577E+03   -0.10825E+03   -0.21776E+00  4200   0.274E+01    0.449E+00
DAV:   2    -0.107973462725E+03    0.27422E+00   -0.11019E+00  4168   0.252E+01    0.378E+00
DAV:   3    -0.107711892282E+03    0.26157E+00   -0.21513E-01  4288   0.146E+01    0.982E-01
DAV:   4    -0.107721037738E+03   -0.91455E-02   -0.66828E-02  4312   0.212E+00    0.262E-01
DAV:   5    -0.107719489897E+03    0.15478E-02   -0.37156E-03  4272   0.788E-01    0.102E-01
DAV:   6    -0.107719615549E+03   -0.12565E-03   -0.14239E-03  3928   0.219E-01    0.727E-02
DAV:   7    -0.107719545961E+03    0.69588E-04   -0.27078E-04  4128   0.222E-01    0.259E-02
DAV:   8    -0.107719548779E+03   -0.28179E-05   -0.39629E-05  3480   0.404E-02    0.919E-03
DAV:   9    -0.107719549238E+03   -0.45889E-06   -0.15398E-06  1664   0.238E-02
   1 F= -.10771955E+03 E0= -.10771955E+03  d E =-.176982E-25

Further known sources of error: the choice of spin order or orbital filling.
